# A search under pressure: In3Ag3N4O16

DFT here is VASP in r²SCAN+rVV10.

S31 at 5 GPa, as DFT relaxed it:
P1; a 3.276, b 9.367, c 9.898, α 96.3, β 93.7, γ 98.8
In 0.698 0.739 0.577
In 0.097 0.454 0.653
In 0.306 0.099 0.617
Ag 0.016 0.529 0.279
Ag 0.717 0.647 0.947
Ag 0.252 0.069 0.122
N 0.794 0.823 0.245
N 0.191 0.365 0.991
N 0.397 0.927 0.856
N 0.473 0.270 0.374
O 0.361 0.358 0.883
O 0.876 0.242 0.647
O 0.637 0.282 0.265
O 0.738 0.956 0.579
O 0.743 0.951 0.259
O 0.298 0.149 0.397
O 0.224 0.490 0.063
O 0.987 0.257 0.031
O 0.333 0.052 0.839
O 0.587 0.907 0.964
O 0.662 0.575 0.725
O 0.992 0.775 0.150
O 0.478 0.383 0.457
O 0.131 0.617 0.510
O 0.262 0.818 0.770
O 0.647 0.737 0.326
In has 4 or 6 O at 2.00–2.28 Å; Ag has 4 to 7 O at 2.21–2.74 Å; N has 3 O at 1.23–1.29 Å.

VASP's OSZICAR for S31 at 5 GPa, and the stress from its OUTCAR, to which the script adds a correction for the finite basis (the Pulay stress):
       N       E                     dE             d eps       ncg     rms          rms(c)
DAV:   1    -0.269504661302E+03   -0.26950E+03   -0.50844E+00 15760   0.234E+01    0.333E+00
DAV:   2    -0.269460407907E+03    0.44253E-01   -0.52862E-01 17280   0.937E+00    0.259E+00
DAV:   3    -0.269468617883E+03   -0.82100E-02   -0.12901E-01 17376   0.363E+00    0.189E+00
DAV:   4    -0.269473782873E+03   -0.51650E-02   -0.39092E-02 17096   0.310E+00    0.492E-01
DAV:   5    -0.269469319646E+03    0.44632E-02   -0.14178E-02 16776   0.194E+00    0.218E-01
DAV:   6    -0.269469723186E+03   -0.40354E-03   -0.34663E-03 17520   0.598E-01    0.117E-01
DAV:   7    -0.269469742745E+03   -0.19559E-04   -0.38730E-04 15832   0.240E-01    0.102E-01
DAV:   8    -0.269469723965E+03    0.18780E-04   -0.76300E-05 13000   0.128E-01    0.226E-02
DAV:   9    -0.269469722627E+03    0.13376E-05   -0.22191E-05  8432   0.856E-02
   1 F= -.26946972E+03 E0= -.26946972E+03  d E =-.110029E-23
  in kB      45.13072    45.38761    45.68874     0.00455    -0.05304    -0.03550
  external pressure =       45.40 kB  Pullay stress =        0.00 kB

P1 at 5 GPa, as DFT relaxed it:
P1; a 6.013, b 6.382, c 9.171, α 79.8, β 71.7, γ 62.2
In 0.037 0.027 0.342
In 0.742 0.589 0.365
In 0.342 0.468 0.283
Ag 0.035 0.810 0.998
Ag 0.294 0.283 0.617
Ag 0.578 0.843 0.984
N 0.634 0.306 0.991
N 0.446 0.756 0.666
N 0.109 0.302 0.015
N 0.904 0.819 0.667
O 0.260 0.314 0.893
O 0.539 0.853 0.543
O 0.431 0.764 0.266
O 0.102 0.301 0.395
O 0.926 0.482 0.084
O 0.088 0.769 0.542
O 0.475 0.522 0.015
O 0.892 0.648 0.755
O 0.981 0.761 0.264
O 0.135 0.101 0.080
O 0.283 0.893 0.771
O 0.517 0.542 0.674
O 0.648 0.295 0.387
O 0.591 0.161 0.100
O 0.814 0.242 0.877
O 0.751 0.025 0.697
In has 5 or 6 O at 2.08–2.40 Å; Ag has 7 or 9 O at 2.29–2.80 Å; N has 3 O at 1.21–1.29 Å; Ag–Ag contacts of 2.70 Å.

VASP's OSZICAR for P1 at 5 GPa, and the stress from its OUTCAR, to which the script adds a correction for the finite basis (the Pulay stress):
       N       E                     dE             d eps       ncg     rms          rms(c)
DAV:   1    -0.269418204340E+03   -0.26942E+03   -0.51048E+00 15228   0.240E+01    0.328E+00
DAV:   2    -0.269377582731E+03    0.40622E-01   -0.53251E-01 16788   0.941E+00    0.225E+00
DAV:   3    -0.269385082003E+03   -0.74993E-02   -0.11830E-01 16828   0.370E+00    0.153E+00
DAV:   4    -0.269386843378E+03   -0.17614E-02   -0.22583E-02 16900   0.217E+00    0.262E-01
DAV:   5    -0.269386413125E+03    0.43025E-03   -0.55928E-03 16564   0.109E+00    0.114E-01
DAV:   6    -0.269386535478E+03   -0.12235E-03   -0.11619E-03 16988   0.441E-01    0.141E-01
DAV:   7    -0.269386537554E+03   -0.20762E-05   -0.21693E-04 14876   0.201E-01    0.159E-02
DAV:   8    -0.269386545606E+03   -0.80516E-05   -0.25119E-05  8580   0.113E-01    0.287E-02
DAV:   9    -0.269386544740E+03    0.86543E-06   -0.17470E-05  7996   0.727E-02
   1 F= -.26938654E+03 E0= -.26938654E+03  d E =-.524073E-32
  in kB      45.19791    45.32466    45.09711    -0.09107     0.03101     0.06832
  external pressure =       45.21 kB  Pullay stress =        0.00 kB

P3 at 5 GPa, as DFT relaxed it:
P1; a 6.059, b 6.418, c 8.789, α 83.9, β 81.8, γ 62.0
In 0.053 0.980 0.662
In 0.339 0.410 0.637
In 0.763 0.540 0.698
Ag 0.610 0.192 0.005
Ag 0.600 0.696 0.351
Ag 0.131 0.207 0.008
N 0.546 0.726 0.991
N 0.950 0.147 0.337
N 0.062 0.708 0.995
N 0.416 0.231 0.351
O 0.418 0.765 0.116
O 0.968 0.239 0.454
O 0.127 0.242 0.732
O 0.427 0.706 0.599
O 0.229 0.529 0.927
O 0.526 0.108 0.465
O 0.706 0.516 0.956
O 0.301 0.450 0.358
O 0.676 0.247 0.733
O 0.022 0.908 0.930
O 0.044 0.933 0.332
O 0.833 0.288 0.231
O 0.976 0.707 0.635
O 0.526 0.885 0.889
O 0.941 0.694 0.116
O 0.423 0.127 0.237
In has 5 or 6 O at 2.03–2.47 Å; Ag has 5 to 8 O at 2.28–2.72 Å; N has 3 O at 1.22–1.29 Å.

VASP's OSZICAR for P3 at 5 GPa, and the stress from its OUTCAR, to which the script adds a correction for the finite basis (the Pulay stress):
       N       E                     dE             d eps       ncg     rms          rms(c)
DAV:   1    -0.269332460693E+03   -0.26933E+03   -0.52036E+00 15172   0.245E+01    0.337E+00
DAV:   2    -0.269283580996E+03    0.48880E-01   -0.54184E-01 16804   0.989E+00    0.227E+00
DAV:   3    -0.269291864852E+03   -0.82839E-02   -0.12797E-01 16860   0.377E+00    0.157E+00
DAV:   4    -0.269293833208E+03   -0.19684E-02   -0.26070E-02 16764   0.231E+00    0.304E-01
DAV:   5    -0.269293067062E+03    0.76615E-03   -0.67025E-03 16324   0.123E+00    0.109E-01
DAV:   6    -0.269293204695E+03   -0.13763E-03   -0.13584E-03 16956   0.492E-01    0.157E-01
DAV:   7    -0.269293208817E+03   -0.41217E-05   -0.24131E-04 14852   0.212E-01    0.494E-02
DAV:   8    -0.269293206387E+03    0.24299E-05   -0.25647E-05  8572   0.115E-01
   1 F= -.26929321E+03 E0= -.26929321E+03  d E =-.783376E-48
  in kB      45.14041    45.26003    45.35000     0.09055     0.02078    -0.03650
  external pressure =       45.25 kB  Pullay stress =        0.00 kB

In2O3 at 5 GPa, as DFT relaxed it:
Ia-3; a 10.042, b 10.042, c 10.042, α 90.0, β 90.0, γ 90.0
In 24d 0.250 0.034 0.500
In 8b 0.750 0.250 0.250
O 48e 0.155 0.381 0.391
In has 6 O at 2.11–2.21 Å.

VASP's OSZICAR for In2O3 at 5 GPa, and the stress from its OUTCAR, to which the script adds a correction for the finite basis (the Pulay stress):
       N       E                     dE             d eps       ncg     rms          rms(c)
DAV:   1    -0.570154956114E+03   -0.57015E+03   -0.12123E+01  3152   0.404E+01    0.314E+00
DAV:   2    -0.570185120444E+03   -0.30164E-01   -0.99584E-01  3520   0.160E+01    0.514E+00
DAV:   3    -0.570199471301E+03   -0.14351E-01   -0.10906E-01  3488   0.341E+00    0.563E+00
DAV:   4    -0.570204883851E+03   -0.54126E-02   -0.52898E-02  3152   0.228E+00    0.848E+00
DAV:   5    -0.570244184778E+03   -0.39301E-01   -0.52063E-01  3280   0.114E+01    0.751E+00
DAV:   6    -0.570224385934E+03    0.19799E-01   -0.59053E-02  3272   0.367E+00    0.729E+00
DAV:   7    -0.570214968178E+03    0.94178E-02   -0.22304E-02  3368   0.246E+00    0.396E+00
DAV:   8    -0.570213281135E+03    0.16870E-02   -0.91401E-03  3520   0.149E+00    0.223E+00
DAV:   9    -0.570213296287E+03   -0.15152E-04   -0.41789E-03  3360   0.106E+00    0.829E-01
DAV:  10    -0.570213441016E+03   -0.14473E-03   -0.84446E-04  3512   0.374E-01    0.351E-01
DAV:  11    -0.570213555806E+03   -0.11479E-03   -0.32460E-04  2144   0.282E-01    0.915E-02
DAV:  12    -0.570213541526E+03    0.14280E-04   -0.12503E-04  2376   0.145E-01    0.252E-02
DAV:  13    -0.570213549226E+03   -0.77001E-05   -0.81263E-06  1400   0.499E-02
   1 F= -.57021355E+03 E0= -.57021355E+03  d E =-.392816E-12
  in kB      48.25247    48.25247    48.25247     0.00000     0.00000     0.00000
  external pressure =       48.25 kB  Pullay stress =        0.00 kB

AgNO3 at 5 GPa, as DFT relaxed it:
P-1; a 4.908, b 6.410, c 6.839, α 89.9, β 88.6, γ 89.8
Ag 2i 0.741 0.343 0.530
Ag 2i 0.743 0.156 0.028
N 2i 0.214 0.121 0.358
N 2i 0.786 0.619 0.142
O 2i 0.032 0.586 0.181
O 2i 0.032 0.912 0.680
O 2i 0.603 0.996 0.709
O 2i 0.604 0.501 0.209
O 2i 0.272 0.233 0.969
O 2i 0.730 0.733 0.529
Ag has 8 O at 2.34–2.66 Å; N has 3 O at 1.25–1.26 Å.

VASP's OSZICAR for AgNO3 at 5 GPa, and the stress from its OUTCAR, to which the script adds a correction for the finite basis (the Pulay stress):
       N       E                     dE             d eps       ncg     rms          rms(c)
DAV:   1    -0.186688224191E+03   -0.18669E+03   -0.45072E+00 12352   0.218E+01    0.255E+00
DAV:   2    -0.186585082033E+03    0.10314E+00   -0.46708E-01 13928   0.925E+00    0.112E+00
DAV:   3    -0.186587956627E+03   -0.28746E-02   -0.79390E-02 14224   0.180E+00    0.522E-01
DAV:   4    -0.186587576576E+03    0.38005E-03   -0.12177E-02 14496   0.139E+00    0.242E-01
DAV:   5    -0.186586923274E+03    0.65330E-03   -0.26491E-03 14960   0.661E-01    0.307E-02
DAV:   6    -0.186586960062E+03   -0.36788E-04   -0.26328E-04 14096   0.112E-01    0.226E-02
DAV:   7    -0.186586974082E+03   -0.14020E-04   -0.18954E-05  8656   0.356E-02    0.456E-03
DAV:   8    -0.186586972506E+03    0.15753E-05   -0.51148E-06  6944   0.255E-02
   1 F= -.18658697E+03 E0= -.18658697E+03  d E =-.372515E-18
  in kB      42.78274    42.82425    43.44492    -0.08414     0.02773     0.37814
  external pressure =       43.02 kB  Pullay stress =        0.00 kB

InN5O14 at 5 GPa, as DFT relaxed it:
I-4; a 8.386, b 8.386, c 5.840, α 90.0, β 90.0, γ 90.0
In 2c 0.000 0.500 0.250
N 8g 0.172 0.350 0.928
N 2a 0.000 0.000 0.000
O 8g 0.977 0.274 0.488
O 8g 0.234 0.743 0.703
O 8g 0.971 0.689 0.994
O 4e 0.000 0.000 0.808
In has 8 O at 2.19–2.36 Å; N has 2 or 3 O at 1.12–1.30 Å.

VASP's OSZICAR for InN5O14 at 5 GPa, and the stress from its OUTCAR, to which the script adds a correction for the finite basis (the Pulay stress):
       N       E                     dE             d eps       ncg     rms          rms(c)
DAV:   1    -0.156513531467E+03   -0.15651E+03   -0.30290E+00 10248   0.236E+01    0.228E+00
DAV:   2    -0.156476411643E+03    0.37120E-01   -0.26309E-01  9910   0.538E+00    0.128E+00
DAV:   3    -0.156479558239E+03   -0.31466E-02   -0.59654E-02 12588   0.219E+00    0.836E-01
DAV:   4    -0.156480067828E+03   -0.50959E-03   -0.49110E-03 12534   0.987E-01    0.218E-01
DAV:   5    -0.156479967532E+03    0.10030E-03   -0.85977E-04 12436   0.351E-01    0.112E-01
DAV:   6    -0.156479959192E+03    0.83396E-05   -0.16254E-04 12286   0.106E-01    0.379E-02
DAV:   7    -0.156479952997E+03    0.61957E-05   -0.96682E-06  6500   0.804E-02    0.848E-03
DAV:   8    -0.156479951727E+03    0.12702E-05   -0.69054E-06  5816   0.422E-02
   1 F= -.15647995E+03 E0= -.15647995E+03  d E =-.110455E-12
  in kB      44.63317    44.63317    44.76565    -0.00008    -0.00000    -0.00000
  external pressure =       44.68 kB  Pullay stress =        0.00 kB
